# A search for the whole electrode reaction for S123: Na3LiGa2Cu3Ag3I12

Its self-consistent runs, the preliminary ones and those for corrections included. Energies and band edges depend on the cutoff and k-points, and different programs and functionals share no zero
| Program | Functional | Cutoff (eV) | Cell | Å³/atom | k-points | Energy (eV) | Pressure (GPa) | Largest force (eV/Å) |
| --- | --- | --- | --- | --- | --- | --- | --- | --- |
| VASP | r2scan+rvv10 (spin) | 500 | Li1I1 | 26.575 | 10 | −31.13830 |  | 0.0000 |
| VASP | r2scan+rvv10 | 600 | Li1I1 | 26.802 | 8 | −31.13117 | −0.007 | 0.0000 |
| VASP | r2scan+rvv10 | 600 | Li1I1 | 26.802 | 20 | −31.14551 | −0.154 | 0.0000 |
| VASP | r2scan+rvv10 (spin) | 500 | Na1I1 | 33.328 | 8 | −30.57455 |  | 0.0000 |
| VASP | r2scan+rvv10 | 600 | Na1I1 | 32.666 | 8 | −30.57721 | 0.014 | 0.0000 |
| VASP | r2scan+rvv10 | 600 | Na1I1 | 32.666 | 20 | −30.58270 | −0.016 | 0.0000 |
| VASP | r2scan+rvv10 (spin) | 500 | Ga1Ag1I4 | 40.594 | 6 | −129.92664 |  | 0.0459 |
| VASP | r2scan+rvv10 | 600 | Ga1Ag1I4 | 39.175 | 5 | −129.92891 | 0.012 | 0.0022 |
| VASP | r2scan+rvv10 | 600 | Ga1Ag1I4 | 39.175 | 21 | −129.97453 | −0.120 | 0.0319 |
| VASP | r2scan+rvv10 (spin) | 500 | Ag4I4 | 34.133 | 8 | −174.39023 |  | 0.0677 |
| VASP | r2scan+rvv10 | 600 | Ag4I4 | 32.146 | 4 | −174.52116 | 0.008 | 0.0123 |
| VASP | r2scan+rvv10 | 600 | Ag4I4 | 32.146 | 16 | −174.55678 | −0.097 | 0.0174 |
| VASP | r2scan+rvv10 (spin) | 500 | Li4Ga4I16 | 39.202 | 5 | −469.68054 |  | 0.0755 |
| VASP | r2scan+rvv10 | 600 | Li4Ga4I16 | 36.349 | 3 | −469.87730 | −0.015 | 0.0116 |
| VASP | r2scan+rvv10 | 600 | Li4Ga4I16 | 36.349 | 11 | −469.93276 | −0.057 | 0.0173 |
| VASP | r2scan+rvv10 (spin) | 500 | Na4Ga4I16 | 41.724 | 4 | −467.44807 |  | 0.1343 |
| VASP | r2scan+rvv10 | 600 | Na4Ga4I16 | 39.343 | 3 | −467.57863 | −0.002 | 0.0323 |
| VASP | r2scan+rvv10 | 600 | Na4Ga4I16 | 39.343 | 11 | −467.60038 | −0.026 | 0.0345 |
| VASP | r2scan+rvv10 (spin) | 500 | I6Na5Li1 | 32.044 | 8 | −183.97353 |  | 0.0233 |
| VASP | r2scan+rvv10 | 600 | I6Na5Li1 | 31.683 | 5 | −183.97356 | −0.005 | 0.0013 |
| VASP | r2scan+rvv10 | 600 | I6Na5Li1 | 31.683 | 24 | −183.99633 | −0.005 | 0.0014 |
| VASP | r2scan+rvv10 (spin) | 500 | Li16Ag10 | 16.644 | 4 | −255.78472 |  | 0.0268 |
| VASP | r2scan+rvv10 | 600 | Li16Ag10 | 16.288 | 4 | −256.07213 | 0.004 | 0.0158 |
| VASP | r2scan+rvv10 (spin) | 500 | Li16Ag10 | 16.288 | 8 | −255.66949 |  | 0.0608 |
| VASP | r2scan+rvv10 | 500 | Li16Ag10 | 16.288 | 8 | −255.66948 |  | 0.0631 |
| VASP | r2scan+rvv10 | 600 | Li16Ag10 | 16.288 | 10 | −255.95654 | 0.004 | 0.0564 |
| VASP | r2scan+rvv10 (spin) | 500 | Cu7Li1 | 11.500 | 26 | −77.95691 |  | 0.1118 |
| VASP | r2scan+rvv10 | 600 | Cu7Li1 | 11.353 | 50 | −77.89188 | 0.127 | 0.0096 |
| VASP | r2scan+rvv10 (spin) | 500 | Cu7Li1 | 11.353 | 146 | −77.91965 |  | 0.0197 |
| VASP | r2scan+rvv10 | 500 | Cu7Li1 | 11.353 | 146 | −77.91965 |  | 0.0212 |
| VASP | r2scan+rvv10 | 600 | Cu7Li1 | 11.353 | 272 | −77.86854 | −0.117 | 0.0182 |
| VASP | r2scan+rvv10 (spin) | 500 | Li2Ga1Cu1 | 13.204 | 10 | −30.56224 |  | 0.0000 |
| VASP | r2scan+rvv10 | 600 | Li2Ga1Cu1 | 13.137 | 10 | −30.56453 | −0.006 | 0.0000 |
| VASP | r2scan+rvv10 | 600 | Li2Ga1Cu1 | 13.137 | 84 | −30.62084 | −0.260 | 0.0000 |
| VASP | r2scan+rvv10 (spin) | 500 | Cu1 | 11.454 | 20 | −10.59247 |  | 0.0000 |
| VASP | r2scan+rvv10 | 600 | Cu1 | 11.268 | 72 | −10.54407 | −0.086 | 0.0000 |
| VASP | r2scan+rvv10 (spin) | 500 | Cu1 | 11.268 | 120 | −10.55269 |  | 0.0000 |
| VASP | r2scan+rvv10 | 500 | Cu1 | 11.268 | 120 | −10.55269 |  | 0.0000 |
| VASP | r2scan+rvv10 | 600 | Cu1 | 11.268 | 286 | −10.54507 | 0.047 | 0.0000 |
| VASP | r2scan+rvv10 (spin) | 500 | Ag2Li2 | 15.945 | 12 | −46.17970 |  | 0.0000 |
| VASP | r2scan+rvv10 | 600 | Ag2Li2 | 15.832 | 21 | −46.16756 | −0.049 | 0.0000 |
| VASP | r2scan+rvv10 (spin) | 500 | Ag2Li2 | 15.832 | 48 | −46.18369 |  | 0.0000 |
| VASP | r2scan+rvv10 | 500 | Ag2Li2 | 15.832 | 48 | −46.18368 |  | 0.0000 |
| VASP | r2scan+rvv10 | 600 | Ag2Li2 | 15.832 | 180 | −46.22216 | −0.615 | 0.0000 |
| VASP | r2scan+rvv10 (spin) | 500 | Li6Ga4Cu2 | 13.591 | 9 | −92.96044 |  | 0.0271 |
| VASP | r2scan+rvv10 | 600 | Li6Ga4Cu2 | 13.577 | 12 | −92.99661 | −0.041 | 0.0231 |
| VASP | r2scan+rvv10 | 600 | Li6Ga4Cu2 | 13.577 | 48 | −93.07278 | −0.298 | 0.1263 |
